# A search for the first decomposition for S227: MoXeO3

Its self-consistent runs, the preliminary ones and those for corrections included. Energies and band edges depend on the cutoff and k-points, and different programs and functionals share no zero
| Program | Functional | Cutoff (eV) | Cell | Å³/atom | k-points | Energy (eV) | Pressure (GPa) | Largest force (eV/Å) |
| --- | --- | --- | --- | --- | --- | --- | --- | --- |
| VASP | r2scan+rvv10 (spin) | 500 | Xe4 | 72.610 | 8 | −93.58586 |  | 0.0000 |
| VASP | r2scan+rvv10 | 600 | Xe4 | 57.810 | 4 | −93.69033 | −0.002 | 0.0000 |
| VASP | r2scan+rvv10 | 600 | Xe4 | 57.743 | 8 | −93.69119 | −0.000 | 0.0000 |
| VASP | r2scan+rvv10 | 600 | Xe4 | 57.743 | 16 | −93.69341 | −0.006 | 0.0000 |
| VASP | r2scan+rvv10 (spin) | 500 | Mo8O24 | 13.628 | 8 | −418.47208 |  | 0.2303 |
| VASP | r2scan+rvv10 | 600 | Mo8O24 | 12.760 | 5 | −418.72738 | 0.097 | 0.0213 |
| VASP | r2scan+rvv10 | 600 | Mo8O24 | 12.760 | 20 | −418.75493 | 0.045 | 0.0512 |
| VASP | r2scan+rvv10 (spin) | 500 | Xe2 | 71.312 | 8 | −46.79944 |  | 0.0000 |
| VASP | r2scan+rvv10 | 600 | Xe2 | 57.762 | 8 | −46.84561 | −0.001 | 0.0000 |
| VASP | r2scan+rvv10 | 600 | Xe2 | 57.739 | 8 | −46.84560 | 0.002 | 0.0000 |
| VASP | r2scan+rvv10 | 600 | Xe2 | 57.739 | 24 | −46.84673 | −0.006 | 0.0000 |
| VASP | r2scan+rvv10 (spin) | 500 | Mo4O12 | 13.665 | 10 | −209.17917 |  | 0.2299 |
| VASP | r2scan+rvv10 | 600 | Mo4O12 | 12.646 | 8 | −209.39444 | −0.119 | 0.0109 |
| VASP | r2scan+rvv10 | 600 | Mo4O12 | 12.620 | 8 | −209.39530 | 0.013 | 0.0112 |
| VASP | r2scan+rvv10 | 600 | Mo4O12 | 12.620 | 33 | −209.39897 | −0.002 | 0.0308 |
| VASP | r2scan+rvv10 (spin) | 500 | Mo4O12 | 12.693 | 10 | −208.95015 |  | 0.0631 |
| VASP | r2scan+rvv10 | 600 | Mo4O12 | 12.359 | 8 | −208.99247 | −0.015 | 0.0135 |
| VASP | r2scan+rvv10 | 600 | Mo4O12 | 12.359 | 32 | −209.00027 | −0.042 | 0.0364 |
| VASP | r2scan+rvv10 (spin) | 500 | Mo16O44 | 14.506 | 6 | −807.49900 |  | 0.3251 |
| VASP | r2scan+rvv10 (spin) | 600 | Mo16O44 | 14.674 | 6 | −807.84219 | −0.006 | 0.0300 |
| VASP | r2scan+rvv10 (spin) | 600 | Mo16O44 | 14.673 | 6 | −807.84218 | −0.016 | 0.0301 |
| VASP | r2scan+rvv10 (spin) | 500 | Mo16O44 | 14.674 | 8 | −807.51841 |  | 0.0961 |
| VASP | r2scan+rvv10 | 500 | Mo16O44 | 14.674 | 8 | −807.41122 |  | 0.0735 |
| VASP | r2scan+rvv10 (spin) | 500 | Mo16O44 | 14.674 | 8 | −807.50428 |  | 0.1048 |
| VASP | r2scan+rvv10 (spin) | 500 | Mo16O44 | 14.674 | 8 | −807.45642 |  | 0.0725 |
| VASP | r2scan+rvv10 (spin) | 500 | Mo16O44 | 14.674 | 8 | −807.45601 |  | 0.0728 |
| VASP | r2scan+rvv10 (spin) | 500 | Mo16O44 | 14.674 | 8 | −807.51859 |  | 0.0946 |
| VASP | r2scan+rvv10 (spin) | 500 | Mo16O44 | 14.674 | 8 | −807.51864 |  | 0.0951 |
| VASP | r2scan+rvv10 (spin) | 600 | Mo16O44 | 14.674 | 21 | −807.80134 | −0.017 | 0.0377 |
| VASP | r2scan+rvv10 (spin) | 600 | Mo16O44 | 14.674 | 21 | −807.80134 | −0.011 | 0.0377 |
| VASP | r2scan+rvv10 (spin) | 500 | Mo4O8 | 10.994 | 15 | −178.68753 |  | 0.0828 |
| VASP | r2scan+rvv10 | 600 | Mo4O8 | 10.893 | 26 | −178.70303 | 0.091 | 0.0279 |
| VASP | r2scan+rvv10 (spin) | 500 | Mo4O8 | 10.893 | 33 | −178.68948 |  | 0.0995 |
| VASP | r2scan+rvv10 | 500 | Mo4O8 | 10.893 | 33 | −178.68948 |  | 0.1004 |
| VASP | r2scan+rvv10 (spin) | 500 | Mo4O8 | 10.893 | 33 | −178.68772 |  | 0.0651 |
| VASP | r2scan+rvv10 (spin) | 500 | Mo4O8 | 10.893 | 33 | −178.68948 |  | 0.1014 |
| VASP | r2scan+rvv10 | 600 | Mo4O8 | 10.893 | 108 | −178.70718 | 0.082 | 0.1043 |
| VASP | r2scan+rvv10 (spin) | 500 | Mo18O50 | 15.200 | 6 | −911.78116 |  | 0.5135 |
| VASP | r2scan+rvv10 (spin) | 600 | Mo18O50 | 14.729 | 6 | −912.45081 | −0.016 | 0.0238 |
| VASP | r2scan+rvv10 (spin) | 600 | Mo18O50 | 14.729 | 6 | −912.45085 | −0.014 | 0.0241 |
| VASP | r2scan+rvv10 (spin) | 500 | Mo18O50 | 14.729 | 8 | −912.09537 |  | 0.0886 |
| VASP | r2scan+rvv10 | 500 | Mo18O50 | 14.729 | 8 | −911.99238 |  | 0.0683 |
| VASP | r2scan+rvv10 (spin) | 500 | Mo18O50 | 14.729 | 8 | −912.09521 |  | 0.0876 |
| VASP | r2scan+rvv10 (spin) | 500 | Mo18O50 | 14.729 | 8 | −912.09084 |  | 0.0917 |
| VASP | r2scan+rvv10 (spin) | 500 | Mo18O50 | 14.729 | 10 | −912.06619 |  | 0.0913 |
| VASP | r2scan+rvv10 (spin) | 500 | Mo18O50 | 14.729 | 8 | −912.09509 |  | 0.0880 |
| VASP | r2scan+rvv10 (spin) | 500 | Mo18O50 | 14.729 | 8 | −912.09512 |  | 0.0875 |
| VASP | r2scan+rvv10 | 600 | Mo18O50 | 14.729 | 18 | −912.30134 | 0.010 | 0.0560 |
| VASP | r2scan+rvv10 (spin) | 500 | Mo17O47 | 13.622 | 5 | −859.38102 |  | 0.8182 |
| VASP | r2scan+rvv10 (spin) | 500 | Mo16O46 | 14.401 | 4 | −822.27199 |  | 0.4750 |
| VASP | r2scan+rvv10 (spin) | 600 | Mo16O46 | 14.043 | 6 | −822.72900 | −0.034 | 0.0158 |
| VASP | r2scan+rvv10 (spin) | 600 | Mo16O46 | 14.029 | 6 | −822.72842 | 0.020 | 0.0239 |
| VASP | r2scan+rvv10 (spin) | 500 | Mo16O46 | 14.043 | 9 | −822.56302 |  | 0.0480 |
| VASP | r2scan+rvv10 | 500 | Mo16O46 | 14.043 | 9 | −822.56299 |  | 0.0474 |
| VASP | r2scan+rvv10 (spin) | 500 | Mo16O46 | 14.043 | 9 | −822.56302 |  | 0.0461 |
| VASP | r2scan+rvv10 (spin) | 500 | Mo16O46 | 14.043 | 9 | −822.56302 |  | 0.0459 |
| VASP | r2scan+rvv10 (spin) | 500 | Mo16O46 | 14.043 | 9 | −822.56305 |  | 0.0451 |
| VASP | r2scan+rvv10 (spin) | 500 | Mo16O46 | 14.043 | 9 | −822.56306 |  | 0.0447 |
| VASP | r2scan+rvv10 | 600 | Mo16O46 | 14.043 | 21 | −822.72988 | −0.001 | 0.3047 |
